# More states and competing phases in DFT: Cr2SnCl10

DFT here is VASP in r²SCAN+rVV10.

Cr2Sn3Cl18, as DFT relaxed it:
P321; a 10.573, b 10.573, c 5.956, α 90.0, β 90.0, γ 120.0
Cr 2d 0.333 0.667 0.513
Sn 3f 0.000 0.689 0.500
Cl 6g 0.109 0.883 0.249
Cl 6g 0.567 0.123 0.711
Cl 6g 0.763 0.221 0.257
Cr has 6 Cl at 2.34–2.36 Å; Sn has 6 Cl at 2.32–2.57 Å.

The relaxation of Cr2Sn3Cl18 on the coarser k-mesh, printed by the script:
step   energy/eV  volume/Å³  force/(eV/Å)  pressure/GPa  cycles
   1  -239.06645    567.745        0.3242         1.316      20
   2  -239.07431    579.171        0.3151          0.99      11
   3  -239.12112    576.651        0.0163         0.134      13

VASP's OSZICAR for Cr2Sn3Cl18, on the final 4×3×3 k-mesh:
       N       E                     dE             d eps       ncg     rms          rms(c)
DAV:   1     0.317402830580E+04    0.31740E+04   -0.77820E+04  9248   0.683E+03
DAV:   2     0.101117200135E+04   -0.21629E+04   -0.19639E+04  9202   0.200E+03
DAV:   3    -0.810081520638E+01   -0.10193E+04   -0.95943E+03  9972   0.628E+02
DAV:   4    -0.252989693409E+03   -0.24489E+03   -0.23621E+03  9984   0.425E+02
DAV:   5    -0.297640933650E+03   -0.44651E+02   -0.43357E+02 10064   0.226E+02
DAV:   6    -0.306007867086E+03   -0.83669E+01   -0.82248E+01 10080   0.111E+02    0.514E+01
DAV:   7    -0.238352229774E+03    0.67656E+02   -0.17751E+02  9252   0.113E+02    0.282E+01
DAV:   8    -0.237465842152E+03    0.88639E+00   -0.10421E+01  8464   0.818E+01    0.210E+01
DAV:   9    -0.238890189303E+03   -0.14243E+01   -0.93637E+00 10064   0.322E+01    0.145E+01
DAV:  10    -0.238035759432E+03    0.85443E+00   -0.49142E+00  9520   0.448E+01    0.960E+00
DAV:  11    -0.239025767435E+03   -0.99001E+00   -0.14731E+00  9808   0.168E+01    0.550E+00
DAV:  12    -0.239121893243E+03   -0.96126E-01   -0.16542E-01 10080   0.452E+00    0.418E+00
DAV:  13    -0.239125275095E+03   -0.33819E-02   -0.16029E-01  9184   0.943E+00    0.228E+00
DAV:  14    -0.239126148986E+03   -0.87389E-03   -0.69523E-02 10032   0.289E+00    0.935E-01
DAV:  15    -0.239126458170E+03   -0.30918E-03   -0.57283E-03  9832   0.127E+00    0.571E-01
DAV:  16    -0.239126333995E+03    0.12418E-03   -0.26437E-03  9888   0.838E-01    0.360E-01
DAV:  17    -0.239126477999E+03   -0.14400E-03   -0.63575E-04  9730   0.431E-01    0.818E-02
DAV:  18    -0.239126489925E+03   -0.11926E-04   -0.64182E-05  6768   0.142E-01    0.657E-02
DAV:  19    -0.239126532196E+03   -0.42271E-04   -0.92090E-05  6470   0.837E-02    0.272E-02
DAV:  20    -0.239126532717E+03   -0.52130E-06   -0.16413E-05  4568   0.563E-02
   1 F= -.23912653E+03 E0= -.23912653E+03  d E =-.228099E-12  mag=     6.0000

Cr2SnCl8, as DFT relaxed it:
P-1; a 7.704, b 7.835, c 9.610, α 88.6, β 70.6, γ 72.0
Cr 2i 0.281 0.674 0.052
Cr 2i 0.940 0.671 0.390
Sn 2i 0.421 0.925 0.728
Cl 2i 0.046 0.351 0.371
Cl 2i 0.213 0.979 0.054
Cl 2i 0.720 0.332 0.192
Cl 2i 0.167 0.012 0.585
Cl 2i 0.388 0.353 0.027
Cl 2i 0.045 0.327 0.857
Cl 2i 0.615 0.686 0.471
Cl 2i 0.263 0.674 0.300
Cr has 6 Cl at 2.28–2.39 Å; Sn has 4 Cl at 2.57–2.98 Å.

The relaxation of Cr2SnCl8 on the coarser k-mesh, printed by the script:
step   energy/eV  volume/Å³  force/(eV/Å)  pressure/GPa  cycles
   1  -238.38705    512.469        0.2138         0.788      21
   2  -238.38808    522.774        0.2199         0.402      13
   3  -238.40411    518.319        0.0112         0.063      11

VASP's OSZICAR for Cr2SnCl8, on the final 4×3×3 k-mesh:
       N       E                     dE             d eps       ncg     rms          rms(c)
DAV:   1     0.378345248865E+04    0.37835E+04   -0.78453E+04 16130   0.603E+03
DAV:   2     0.972393485969E+03   -0.28111E+04   -0.25957E+04 18732   0.188E+03
DAV:   3    -0.110530213235E+02   -0.98345E+03   -0.92369E+03 18992   0.737E+02
DAV:   4    -0.253634096324E+03   -0.24258E+03   -0.23133E+03 18986   0.475E+02
DAV:   5    -0.300624692496E+03   -0.46991E+02   -0.45337E+02 19136   0.243E+02
DAV:   6    -0.309395979561E+03   -0.87713E+01   -0.84678E+01 19152   0.121E+02    0.395E+01
DAV:   7    -0.236068958205E+03    0.73327E+02   -0.87568E+01 18432   0.117E+02    0.184E+01
DAV:   8    -0.237637214538E+03   -0.15683E+01   -0.18825E+01 19152   0.457E+01    0.158E+01
DAV:   9    -0.238160793331E+03   -0.52358E+00   -0.27519E+00 19088   0.218E+01    0.111E+01
DAV:  10    -0.238218868459E+03   -0.58075E-01   -0.25375E+00 18784   0.146E+01    0.374E+00
DAV:  11    -0.238419004225E+03   -0.20014E+00   -0.46881E-01 18696   0.941E+00    0.201E+00
DAV:  12    -0.238415397462E+03    0.36068E-02   -0.50246E-02 19008   0.401E+00    0.143E+00
DAV:  13    -0.238409736184E+03    0.56613E-02   -0.21430E-02 18824   0.223E+00    0.597E-01
DAV:  14    -0.238407471303E+03    0.22649E-02   -0.17938E-02 18616   0.113E+00    0.309E-01
DAV:  15    -0.238407962684E+03   -0.49138E-03   -0.30860E-03 18264   0.512E-01    0.115E-01
DAV:  16    -0.238408105644E+03   -0.14296E-03   -0.34204E-04 17336   0.225E-01    0.765E-02
DAV:  17    -0.238408184273E+03   -0.78629E-04   -0.11712E-04 14840   0.108E-01    0.347E-02
DAV:  18    -0.238408195565E+03   -0.11292E-04   -0.14752E-05  8664   0.619E-02    0.181E-02
DAV:  19    -0.238408201767E+03   -0.62017E-05   -0.75850E-06  8232   0.482E-02
   1 F= -.23840820E+03 E0= -.23840820E+03  d E =-.146440E-13  mag=    11.9999

CrSnCl7, as DFT relaxed it:
P-1; a 6.100, b 7.961, c 9.399, α 86.6, β 76.7, γ 83.6
Cr 2i 0.570 0.860 0.861
Sn 2i 0.150 0.695 0.699
Cl 2i 0.654 0.131 0.900
Cl 2i 0.732 0.022 0.242
Cl 2i 0.619 0.281 0.535
Cl 2i 0.816 0.859 0.627
Cl 2i 0.043 0.423 0.693
Cl 2i 0.457 0.593 0.831
Cl 2i 0.123 0.271 0.050
Cr has 6 Cl at 2.34–2.36 Å; Sn has 6 Cl at 2.33–2.57 Å.

The relaxation of CrSnCl7 on the coarser k-mesh, printed by the script:
step   energy/eV  volume/Å³  force/(eV/Å)  pressure/GPa  cycles
   1  -186.14271    434.651        0.3232         1.253      20
   2  -186.14802    443.396        0.3162         0.909      13
   3  -186.18019    441.145        0.0115         0.126      14

VASP's OSZICAR for CrSnCl7, on the final 4×3×3 k-mesh:
       N       E                     dE             d eps       ncg     rms          rms(c)
DAV:   1     0.206685840891E+04    0.20669E+04   -0.68744E+04 14724   0.631E+03
DAV:   2     0.274025723480E+03   -0.17928E+04   -0.16877E+04 15096   0.164E+03
DAV:   3    -0.152526024472E+03   -0.42655E+03   -0.39826E+03 15160   0.458E+02
DAV:   4    -0.229435256903E+03   -0.76909E+02   -0.73286E+02 15136   0.234E+02
DAV:   5    -0.240350835167E+03   -0.10916E+02   -0.10588E+02 15192   0.103E+02
DAV:   6    -0.241778295607E+03   -0.14275E+01   -0.13964E+01 15064   0.421E+01    0.432E+01
DAV:   7    -0.184627823304E+03    0.57150E+02   -0.12948E+02 13728   0.102E+02    0.224E+01
DAV:   8    -0.185704862261E+03   -0.10770E+01   -0.61960E+00 15200   0.448E+01    0.179E+01
DAV:   9    -0.185651613745E+03    0.53249E-01   -0.45155E+00 14640   0.506E+01    0.836E+00
DAV:  10    -0.186028532902E+03   -0.37692E+00   -0.11790E+00 14424   0.984E+00    0.660E+00
DAV:  11    -0.186134196138E+03   -0.10566E+00   -0.18648E-01 14832   0.539E+00    0.355E+00
DAV:  12    -0.186176562834E+03   -0.42367E-01   -0.16044E-01 14200   0.100E+01    0.197E+00
DAV:  13    -0.186182338888E+03   -0.57761E-02   -0.46344E-02 14704   0.234E+00    0.678E-01
DAV:  14    -0.186182281248E+03    0.57640E-04   -0.32682E-03 14560   0.809E-01    0.506E-01
DAV:  15    -0.186181853973E+03    0.42727E-03   -0.13204E-03 14208   0.680E-01    0.345E-01
DAV:  16    -0.186181905866E+03   -0.51893E-04   -0.55714E-04 14264   0.216E-01    0.781E-02
DAV:  17    -0.186181924810E+03   -0.18944E-04   -0.82408E-05 12384   0.128E-01    0.619E-02
DAV:  18    -0.186181936641E+03   -0.11830E-04   -0.82318E-06  6776   0.444E-02    0.386E-02
DAV:  19    -0.186181949340E+03   -0.12699E-04   -0.19079E-05  7368   0.481E-02    0.169E-02
DAV:  20    -0.186181949759E+03   -0.41882E-06   -0.60525E-06  5856   0.567E-02
   1 F= -.18618195E+03 E0= -.18618195E+03  d E =-.940616E-17  mag=     6.0001
